# Excerpts of the DFT runs: K3Np5Br28

Calculated with VASP (r²SCAN+rVV10).

The nominal charges in K3Np5Br28 are K +1, Np +5 and Br -1.

VASP, the last line of OSZICAR for every state that had DFT:
polymorph S101, state S101, 36 atoms: 1 F= -.85669769E+03 E0= -.85669128E+03  d E =-.128234E-01  mag=    10.0000
    E0 / atoms = -856.69128 / 36 = -23.79698 eV
polymorph S39, state S39, 36 atoms: 1 F= -.85648181E+03 E0= -.85647926E+03  d E =-.510514E-02  mag=    10.0000
    E0 / atoms = -856.47926 / 36 = -23.79109 eV
polymorph S9, state S9, 36 atoms: 1 F= -.85623539E+03 E0= -.85620274E+03  d E =-.653110E-01  mag=    10.0000
    E0 / atoms = -856.20274 / 36 = -23.78341 eV
polymorph S15, state S15, 36 atoms: 1 F= -.85618046E+03 E0= -.85615011E+03  d E =-.607069E-01  mag=    10.0000
    E0 / atoms = -856.15011 / 36 = -23.78195 eV
polymorph S10, state S10, 36 atoms: 1 F= -.85611008E+03 E0= -.85607622E+03  d E =-.677089E-01  mag=    10.0000
    E0 / atoms = -856.07622 / 36 = -23.77989 eV
polymorph S7, state S7, 36 atoms: 1 F= -.85590666E+03 E0= -.85587064E+03  d E =-.720332E-01  mag=    10.0000
    E0 / atoms = -855.87064 / 36 = -23.77418 eV
polymorph S6, state S6, 36 atoms: 1 F= -.85588697E+03 E0= -.85585342E+03  d E =-.671020E-01  mag=    10.0000
    E0 / atoms = -855.85342 / 36 = -23.77371 eV
polymorph S2, state S2, 36 atoms: 1 F= -.85588432E+03 E0= -.85584994E+03  d E =-.687520E-01  mag=    10.0000
    E0 / atoms = -855.84994 / 36 = -23.77361 eV
polymorph S2, state S1, 36 atoms: 1 F= -.85583481E+03 E0= -.85581948E+03  d E =-.306717E-01  mag=    10.0000
    E0 / atoms = -855.81948 / 36 = -23.77276 eV
polymorph S8, state S8, 36 atoms: 1 F= -.85581487E+03 E0= -.85581419E+03  d E =-.137402E-02  mag=    10.0000
    E0 / atoms = -855.81419 / 36 = -23.77262 eV
polymorph S3, state S3, 36 atoms: 1 F= -.85584713E+03 E0= -.85580865E+03  d E =-.769458E-01  mag=    10.0000
    E0 / atoms = -855.80865 / 36 = -23.77246 eV
polymorph S5, state S5, 36 atoms: 1 F= -.85575416E+03 E0= -.85571997E+03  d E =-.683842E-01  mag=    10.0000
    E0 / atoms = -855.71997 / 36 = -23.77000 eV
polymorph S73, state S73, 36 atoms: 1 F= -.85489847E+03 E0= -.85489584E+03  d E =-.525942E-02  mag=    10.0000
    E0 / atoms = -854.89584 / 36 = -23.74711 eV
The same for the competing phases that are in no reaction up to 1200 K:
KBr (a lone molecule), 2 atoms: 1 F= -.23011187E+02 E0= -.23011187E+02  d E =-.501532E-24
    E0 / atoms = -23.01119 / 2 = -11.50559 eV

VASP's OSZICAR for state S101:
CGA:  68    -0.856415926571E+03   -0.10993E-01   -0.11083E-01  1680   0.141E+00  -0.141E-02
CGA:  69    -0.856427205172E+03   -0.11279E-01   -0.11446E-01  1680   0.795E-01  -0.636E-03
CGA:  70    -0.856441244904E+03   -0.14040E-01   -0.14017E-01  1680   0.590E-01   0.350E-03
CGA:  71    -0.856454949862E+03   -0.13705E-01   -0.13885E-01  1680   0.142E+00  -0.172E-02
CGA:  72    -0.856463695972E+03   -0.87461E-02   -0.90701E-02  1680   0.526E-01  -0.309E-02
CGA:  73    -0.856478163607E+03   -0.14468E-01   -0.14331E-01  1680   0.108E+00   0.846E-03
CGA:  74    -0.856494801444E+03   -0.16638E-01   -0.16640E-01  1680   0.118E+00  -0.426E-03
CGA:  75    -0.856504262537E+03   -0.94611E-02   -0.94354E-02  1680   0.803E-01  -0.218E-03
CGA:  76    -0.856517407910E+03   -0.13145E-01   -0.13149E-01  1680   0.989E-01  -0.134E-03
CGA:  77    -0.856532408868E+03   -0.15001E-01   -0.14991E-01  1680   0.815E-01   0.611E-03
CGA:  78    -0.856540297171E+03   -0.78883E-02   -0.80652E-02  1680   0.101E+00  -0.125E-03
CGA:  79    -0.856556297648E+03   -0.16000E-01   -0.15965E-01  1680   0.703E-01   0.136E-02
CGA:  80    -0.856566644628E+03   -0.10347E-01   -0.10346E-01  1680   0.110E+00   0.100E-03
CGA:  81    -0.856576437464E+03   -0.97928E-02   -0.98317E-02  1680   0.536E-01  -0.559E-03
CGA:  82    -0.856587196765E+03   -0.10759E-01   -0.10691E-01  1680   0.542E-01   0.898E-03
CGA:  83    -0.856594727357E+03   -0.75306E-02   -0.75190E-02  1680   0.733E-01  -0.545E-03
CGA:  84    -0.856602607539E+03   -0.78802E-02   -0.80027E-02  1680   0.346E-01   0.986E-03
CGA:  85    -0.856609208525E+03   -0.66010E-02   -0.65312E-02  1680   0.641E-01   0.106E-02
CGA:  86    -0.856616338705E+03   -0.71302E-02   -0.68187E-02  1680   0.484E-01  -0.551E-03
CGA:  87    -0.856622197013E+03   -0.58583E-02   -0.58725E-02  1680   0.378E-01   0.414E-03
CGA:  88    -0.856626170605E+03   -0.39736E-02   -0.40049E-02  1680   0.413E-01   0.173E-03
CGA:  89    -0.856632872305E+03   -0.67017E-02   -0.67079E-02  1680   0.468E-01  -0.167E-03
CGA:  90    -0.856637308348E+03   -0.44360E-02   -0.44386E-02  1680   0.256E-01  -0.341E-05
CGA:  91    -0.856640401103E+03   -0.30928E-02   -0.30890E-02  1680   0.394E-01  -0.143E-03
CGA:  92    -0.856646732736E+03   -0.63316E-02   -0.63417E-02  1680   0.271E-01  -0.252E-03
CGA:  93    -0.856648617576E+03   -0.18848E-02   -0.18807E-02  1680   0.189E-01   0.101E-03
CGA:  94    -0.856653461356E+03   -0.48438E-02   -0.48449E-02  1680   0.295E-01  -0.182E-04
CGA:  95    -0.856655505067E+03   -0.20437E-02   -0.20795E-02  1680   0.154E-01  -0.370E-03
CGA:  96    -0.856658542244E+03   -0.30372E-02   -0.30427E-02  1680   0.212E-01  -0.911E-04
CGA:  97    -0.856660498996E+03   -0.19568E-02   -0.19351E-02  1680   0.186E-01   0.103E-03
SDA:  98    -0.856662893887E+03   -0.23949E-02   -0.23968E-02  1680   0.142E-01   0.155E-03
CGA:  99    -0.856664452119E+03   -0.15582E-02   -0.15572E-02  1680   0.129E-01  -0.103E-03
CGA: 100    -0.856667817758E+03   -0.33656E-02   -0.34147E-02  1680   0.192E-01  -0.376E-03
CGA: 101    -0.856669846833E+03   -0.20291E-02   -0.20465E-02  1680   0.146E-01   0.117E-03
CGA: 102    -0.856673169048E+03   -0.33222E-02   -0.33111E-02  1680   0.130E-01   0.133E-03
CGA: 103    -0.856676588339E+03   -0.34193E-02   -0.34445E-02  1680   0.891E-02  -0.219E-03
CGA: 104    -0.856679259581E+03   -0.26712E-02   -0.26759E-02  1680   0.116E-01  -0.344E-04
CGA: 105    -0.856681038457E+03   -0.17789E-02   -0.17813E-02  1680   0.120E-01   0.887E-04
CGA: 106    -0.856683505719E+03   -0.24673E-02   -0.24703E-02  1680   0.112E-01  -0.468E-04
CGA: 107    -0.856684695003E+03   -0.11893E-02   -0.12006E-02  1680   0.947E-02  -0.920E-04
CGA: 108    -0.856686781045E+03   -0.20860E-02   -0.20929E-02  1680   0.776E-02  -0.101E-03
CGA: 109    -0.856688199042E+03   -0.14180E-02   -0.14181E-02  1680   0.550E-02  -0.147E-04
CGA: 110    -0.856689865204E+03   -0.16662E-02   -0.16755E-02  1680   0.975E-02  -0.673E-04
CGA: 111    -0.856690679619E+03   -0.81442E-03   -0.82125E-03  1680   0.357E-02  -0.148E-03
CGA: 112    -0.856691557396E+03   -0.87778E-03   -0.87896E-03  1680   0.696E-02  -0.164E-04
CGA: 113    -0.856692481518E+03   -0.92412E-03   -0.92333E-03  1680   0.251E-02   0.111E-04
CGA: 114    -0.856693469743E+03   -0.98822E-03   -0.99899E-03  1680   0.571E-02  -0.515E-04
CGA: 115    -0.856694025507E+03   -0.55576E-03   -0.56023E-03  1680   0.376E-02  -0.263E-04
CGA: 116    -0.856694622908E+03   -0.59740E-03   -0.59921E-03  1680   0.277E-02   0.621E-04
CGA: 117    -0.856695452190E+03   -0.82928E-03   -0.83466E-03  1680   0.341E-02  -0.507E-04
CGA: 118    -0.856695829203E+03   -0.37701E-03   -0.37648E-03  1680   0.193E-02   0.237E-04
CGA: 119    -0.856696406957E+03   -0.57775E-03   -0.57474E-03  1680   0.321E-02   0.258E-04
CGA: 120    -0.856696672390E+03   -0.26543E-03   -0.26499E-03  1680   0.116E-02   0.230E-04
CGA: 121    -0.856696985978E+03   -0.31359E-03   -0.31506E-03  1680   0.125E-02  -0.189E-04
CGA: 122    -0.856697217525E+03   -0.23155E-03   -0.23166E-03  1680   0.762E-03   0.151E-04
CGA: 123    -0.856697350563E+03   -0.13304E-03   -0.13325E-03  1680   0.116E-02   0.436E-05
CGA: 124    -0.856697482642E+03   -0.13208E-03   -0.13304E-03  1680   0.446E-03   0.134E-04
CGA: 125    -0.856697630330E+03   -0.14769E-03   -0.15081E-03  1680   0.306E-03  -0.211E-04
CGA: 126    -0.856697690084E+03   -0.59754E-04   -0.59702E-04  1680   0.504E-03   0.149E-04
   1 F= -.85669769E+03 E0= -.85669128E+03  d E =-.128234E-01  mag=    10.0000

VASP's OUTCAR for state S101, positions and forces, with the atoms in the order K K K Br Br Br Br Br Br Br Br Br Br Br Br Br Br Br Br Br Br Br Br Br Br Br Br Br Br Br Br Np Np Np Np Np:
 POSITION                                       TOTAL-FORCE (eV/Angst)
 -----------------------------------------------------------------------------------
      2.00688      3.36561      6.95697         0.000827      0.038835      0.014028
      1.83726      9.04578      8.37782        -0.045529      0.018690     -0.016070
      1.69240      1.24044      1.58854        -0.007894      0.004333     -0.044016
      6.22567     15.36274     14.32530        -0.007511     -0.005598      0.001452
      0.79382      5.96739     13.63594         0.005971      0.007905     -0.005990
      2.70622     10.94612      0.72056        -0.008276      0.012712     -0.013903
      4.79974      1.98455      1.03155        -0.008064      0.009775     -0.003277
      4.29350      6.14507     12.01564        -0.003639     -0.004665     -0.010583
      5.55071     10.84137      3.30284         0.075649     -0.023252      0.033086
      3.22997      3.70677      3.86714        -0.009102      0.018216      0.011970
      7.55700     12.14743      9.91103         0.005054      0.007558     -0.020872
      6.75713     12.88931      6.22433         0.016893     -0.000130     -0.058693
      4.69477     12.33665     12.24621        -0.010486      0.007193      0.008688
      6.76912      4.38129      2.58114        -0.011276      0.012243      0.003588
      9.34121     15.32739     11.71197        -0.008230     -0.002254     -0.010549
      5.97294      9.33236     14.01341        -0.004596     -0.004892     -0.001788
      7.60626      7.96688      2.13777         0.010346     -0.019308      0.008749
      3.75011     11.99783      8.20755        -0.053959      0.010855     -0.019217
      5.80781      3.15402      7.55735         0.000179     -0.008827     -0.009295
      5.39722      9.22561     10.35368        -0.018639     -0.011465     -0.009151
      7.98893      6.33765      5.42190        -0.000451     -0.011854      0.010508
      5.84905      9.24364      6.70785        -0.005635     -0.031092     -0.052824
      7.35689      6.18571      9.39320         0.001972     -0.002542     -0.005124
      2.64150      5.27304      0.56286         0.003655      0.003207      0.013179
      2.88654      3.17019     10.03018        -0.003777      0.012629     -0.004771
      0.35793      1.28251      4.61223         0.008873      0.016414      0.059895
      8.13439     12.28634     13.55412         0.026782      0.009360      0.011650
      1.84792      9.13929     11.74135         0.035909     -0.020838      0.007277
      4.04284      7.24847      3.38081         0.014222      0.001357      0.018320
      2.36860     10.02609      5.24089        -0.006139     -0.022432      0.040770
      3.76511      6.35301      7.91856        -0.002930      0.019935     -0.011006
      5.59281      4.42139     13.92296         0.000904     -0.005847      0.004123
      1.89157      5.83957      3.00167         0.000879     -0.002543     -0.011464
      5.08528      4.71946      9.66565        -0.004445     -0.020177      0.037562
      4.59728     11.41043      5.73107         0.026278      0.000138      0.016632
      6.74990     10.76273     11.98160        -0.013815     -0.013638      0.007118
 -----------------------------------------------------------------------------------
    total drift:                                0.018553     -0.001869     -0.018724
